# Ordering by a cluster expansion and Monte Carlo: K8MnZn2Co2Cu2PtF24

DFT here is VASP in r²SCAN+rVV10.

## The cells

The lattice of K8MnZn2Co2Cu2PtF24 (F1), in its primitive cell (Å, degrees and fractional coordinates), with the shared sites' fillings Mn 0.125, Co 0.25, Cu 0.25, Zn 0.25, Pt 0.125
Imma; a 5.791, b 5.791, c 5.791, α 120.4, β 89.5, γ 120.2
F 0.224 0.974 0.250
F 0.264 0.500 0.264
F 0.264 0.000 0.764
F 0.736 0.500 0.736
F 0.776 0.026 0.750
F 0.736 0.000 0.236
K 0.251 0.501 0.750
K 0.749 0.499 0.250
Mn/Co/Cu/Zn/Pt 0.500 0.000 0.500
Mn/Co/Cu/Zn/Pt 0.000 0.000 0.000

The last line of VASP's OSZICAR on the fine mesh, in eV for the primitive cell
F2-14, 40 atoms: 1 F= -.36917690E+03 E0= -.36917690E+03  d E =-.729626E-23  mag=    11.0006
F1-18, 40 atoms: 1 F= -.36897876E+03 E0= -.36897876E+03  d E =-.633656E-10  mag=    13.0000
F1-SQS, 40 atoms: 1 F= -.36864775E+03 E0= -.36862579E+03  d E =-.439194E-01  mag=    14.3370

Orderings in DFT, in meV per atom from the lowest. Those without an earlier name are named O with their rank
| Ordering | Atoms | Space group | Volume (Å³/atom) | Gap in r²SCAN+rVV10 (eV) | DFT | Predicted with it left out |
| --- | --- | --- | --- | --- | --- | --- |
| F2-14 | 40 | P1 | 13.62 | 0.607 | 0.00 | 2.22 |
| S1 | 40 | P1 | 13.62 | 0.563 | 1.45 | −0.16 |
| S9 | 40 | P1 | 13.62 | 0.542 | 2.05 | 2.03 |
| F2-2 | 40 | P-1 | 13.63 | 0.540 | 2.32 | 4.29 |
| O5 | 40 | P1 | 13.63 | 0.367 | 3.34 | 2.40 |
| F1-18 | 40 | P1 | 13.65 | 0.250 | 4.95 | 6.75 |
| F2-5 | 40 | P1 | 13.69 | 0.184 | 5.22 | 8.74 |
| O8 | 40 | P-1 | 13.63 | 0.112 | 5.96 | 3.41 |
| O9 | 40 | P1 | 13.63 | 0.258 | 7.16 | 6.34 |
| O10 | 40 | P1 | 13.54 | 0.461 | 9.40 | 10.99 |
| F1-SQS | 40 | P1 | 13.57 | 0.000 | 13.78 | 8.05 |

## Every temperature

Canonical Monte Carlo (mchammer), cooling 16 boxes of 8×8×12 cells with 1536 shared sites, for about 62 kept sweeps at each temperature. Energies are from the lowest ordering in DFT, and ± is the standard error over the boxes. Vibrations are left out. The random limit, as the mean of 60 random fillings of one box, has 7.15 meV per atom (its height over that ordering's fitted energy varies by ± 1.20 over refits), and an entropy of 0.3119 k per atom, from which the rest is integrated. Its error grows on cooling, and can take it below zero
| T (K) | Energy (meV/atom) | Heat capacity (k per shared site) | Entropy (k/atom) | Free energy (meV/atom) |
| --- | --- | --- | --- | --- |
| 40000 | 7.05 ± 0.01 | 0.000 ± 0.000 | 0.3119 | −1068.05 |
| 16000 | 6.84 ± 0.01 | 0.001 ± 0.000 | 0.3118 | −423.05 |
| 9000 | 6.55 ± 0.01 | 0.004 ± 0.000 | 0.3115 | −235.04 |
| 6000 | 6.23 ± 0.01 | 0.010 ± 0.001 | 0.3110 | −154.56 |
| 4000 | 5.71 ± 0.01 | 0.023 ± 0.001 | 0.3097 | −101.05 |
| 3000 | 5.14 ± 0.01 | 0.044 ± 0.003 | 0.3078 | −74.43 |
| 2400 | 4.56 ± 0.02 | 0.072 ± 0.004 | 0.3053 | −58.58 |
| 2000 | 3.89 ± 0.02 | 0.114 ± 0.006 | 0.3017 | −48.11 |
| 1700 | 3.16 ± 0.02 | 0.189 ± 0.010 | 0.2971 | −40.36 |
| 1450 | 1.96 ± 0.04 | 0.366 ± 0.028 | 0.2882 | −34.05 |
| 1200 | −0.08 ± 0.06 | 0.548 ± 0.077 | 0.2702 | −28.02 |
| 1050 | −2.01 ± 0.07 | 0.506 ± 0.031 | 0.2502 | −24.65 |
| 900 | −4.02 ± 0.06 | 0.650 ± 0.042 | 0.2261 | −21.56 |
| 879 | −4.36 ± 0.05 | 0.564 ± 0.029 | 0.2216 | −21.15 |
| 845 | −4.92 ± 0.03 | 0.708 ± 0.105 | 0.2141 | −20.51 |
| 811 | −5.34 ± 0.03 | 0.689 ± 0.061 | 0.2082 | −19.89 |
| 780 | −5.68 ± 0.03 | 0.571 ± 0.033 | 0.2033 | −19.34 |
| 743 | −6.06 ± 0.02 | 0.546 ± 0.032 | 0.1974 | −18.70 |
| 710 | −6.38 ± 0.02 | 0.504 ± 0.048 | 0.1923 | −18.15 |
| 680 | −6.62 ± 0.01 | 0.417 ± 0.033 | 0.1884 | −17.66 |
| 642 | −6.94 ± 0.01 | 0.363 ± 0.024 | 0.1827 | −17.05 |
| 600 | −7.24 ± 0.01 | 0.337 ± 0.029 | 0.1771 | −16.40 |
| 574 | −7.38 ± 0.01 | 0.300 ± 0.018 | 0.1743 | −16.00 |
| 541 | −7.59 ± 0.01 | 0.296 ± 0.020 | 0.1700 | −15.52 |
| 520 | −7.71 ± 0.01 | 0.286 ± 0.022 | 0.1674 | −15.21 |
| 450 | −8.02 ± 0.01 | 0.201 ± 0.019 | 0.1599 | −14.22 |
| 390 | −8.33 ± 0.01 | 0.251 ± 0.032 | 0.1512 | −13.42 |
| 340 | −8.65 ± 0.01 | 0.259 ± 0.034 | 0.1410 | −12.78 |
| 300 | −8.96 ± 0.01 | 0.308 ± 0.044 | 0.1298 | −12.32 |
| 260 | −9.21 ± 0.01 | 0.260 ± 0.019 | 0.1194 | −11.89 |
| 225 | −9.41 ± 0.01 | 0.234 ± 0.040 | 0.1096 | −11.54 |
| 195 | −9.57 ± 0.01 | 0.231 ± 0.023 | 0.1011 | −11.27 |
| 170 | −9.67 ± 0.01 | 0.207 ± 0.017 | 0.0942 | −11.05 |
| 145 | −9.81 ± 0.01 | 0.250 ± 0.035 | 0.0841 | −10.86 |
| 125 | −9.97 ± 0.01 | 0.438 ± 0.061 | 0.0707 | −10.73 |
| 105 | −10.13 ± 0.01 | 0.247 ± 0.034 | 0.0544 | −10.62 |
| 90 | −10.22 ± 0.01 | 0.266 ± 0.055 | 0.0431 | −10.56 |
| 75 | −10.30 ± 0.01 | 0.144 ± 0.024 | 0.0314 | −10.51 |
| 62 | −10.35 ± 0.01 | 0.096 ± 0.016 | 0.0234 | −10.48 |
| 50 | −10.38 ± 0.01 | 0.074 ± 0.017 | 0.0164 | −10.45 |
| 40 | −10.40 ± 0.01 | 0.054 ± 0.010 | 0.0114 | −10.44 |

Order of Mn/Co/Cu/Zn/Pt in those boxes. α is the Warren–Cowley parameter of a shell, with its number of neighbours: negative where unlike neighbours are commoner than by chance. The strongest wave's share of the occupations' variance, and the correlation beyond a quarter of the box along each axis (a root mean square), are near 0 without long-range order
| T (K) | α at 4.08 Å (4) | α at 4.11 Å (2) | α at 5.76 Å (2) | α at 5.78 Å (2) | α at 5.79 Å (8) | Strongest wave | Far along a | Far along b | Far along c |
| --- | --- | --- | --- | --- | --- | --- | --- | --- | --- |
| 40000 | 0.001 | 0.000 | 0.000 | 0.000 | −0.001 | 0.006 | 0.01 | 0.01 | 0.01 |
| 16000 | 0.003 | 0.004 | −0.002 | 0.000 | 0.000 | 0.006 | 0.01 | 0.01 | 0.01 |
| 9000 | 0.007 | 0.006 | −0.002 | 0.001 | 0.001 | 0.006 | 0.01 | 0.01 | 0.01 |
| 6000 | 0.008 | 0.010 | 0.002 | 0.000 | 0.002 | 0.006 | 0.01 | 0.01 | 0.01 |
| 4000 | 0.015 | 0.016 | 0.004 | 0.002 | 0.004 | 0.006 | 0.01 | 0.01 | 0.01 |
| 3000 | 0.020 | 0.022 | 0.004 | 0.004 | 0.008 | 0.007 | 0.01 | 0.01 | 0.01 |
| 2400 | 0.025 | 0.030 | 0.010 | 0.009 | 0.013 | 0.007 | 0.01 | 0.01 | 0.01 |
| 2000 | 0.033 | 0.037 | 0.015 | 0.015 | 0.019 | 0.007 | 0.01 | 0.01 | 0.01 |
| 1700 | 0.040 | 0.046 | 0.025 | 0.021 | 0.027 | 0.008 | 0.01 | 0.02 | 0.01 |
| 1450 | 0.057 | 0.062 | 0.041 | 0.039 | 0.045 | 0.012 | 0.02 | 0.02 | 0.02 |
| 1200 | 0.082 | 0.091 | 0.076 | 0.074 | 0.080 | 0.028 | 0.03 | 0.03 | 0.03 |
| 1050 | 0.108 | 0.119 | 0.111 | 0.123 | 0.121 | 0.069 | 0.07 | 0.07 | 0.05 |
| 900 | 0.113 | 0.124 | 0.163 | 0.193 | 0.182 | 0.131 | 0.15 | 0.15 | 0.08 |
| 879 | 0.110 | 0.121 | 0.173 | 0.211 | 0.195 | 0.147 | 0.18 | 0.18 | 0.08 |
| 845 | 0.101 | 0.111 | 0.193 | 0.237 | 0.218 | 0.166 | 0.21 | 0.21 | 0.09 |
| 811 | 0.093 | 0.103 | 0.208 | 0.258 | 0.235 | 0.179 | 0.23 | 0.23 | 0.09 |
| 780 | 0.088 | 0.098 | 0.220 | 0.274 | 0.250 | 0.190 | 0.25 | 0.25 | 0.10 |
| 743 | 0.084 | 0.094 | 0.234 | 0.292 | 0.265 | 0.201 | 0.27 | 0.27 | 0.10 |
| 710 | 0.081 | 0.091 | 0.244 | 0.306 | 0.277 | 0.210 | 0.29 | 0.29 | 0.10 |
| 680 | 0.079 | 0.090 | 0.251 | 0.317 | 0.286 | 0.216 | 0.30 | 0.30 | 0.11 |
| 642 | 0.076 | 0.088 | 0.262 | 0.333 | 0.299 | 0.225 | 0.31 | 0.32 | 0.11 |
| 600 | 0.078 | 0.090 | 0.270 | 0.346 | 0.310 | 0.234 | 0.33 | 0.33 | 0.11 |
| 574 | 0.079 | 0.091 | 0.274 | 0.353 | 0.315 | 0.237 | 0.33 | 0.34 | 0.11 |
| 541 | 0.080 | 0.094 | 0.278 | 0.362 | 0.322 | 0.243 | 0.35 | 0.35 | 0.12 |
| 520 | 0.081 | 0.096 | 0.284 | 0.369 | 0.327 | 0.246 | 0.35 | 0.35 | 0.12 |
| 450 | 0.085 | 0.104 | 0.293 | 0.383 | 0.338 | 0.253 | 0.36 | 0.36 | 0.12 |
| 390 | 0.097 | 0.118 | 0.306 | 0.403 | 0.352 | 0.259 | 0.37 | 0.37 | 0.13 |
| 340 | 0.114 | 0.140 | 0.328 | 0.424 | 0.372 | 0.263 | 0.37 | 0.38 | 0.13 |
| 300 | 0.133 | 0.165 | 0.354 | 0.444 | 0.393 | 0.263 | 0.37 | 0.37 | 0.13 |
| 260 | 0.146 | 0.188 | 0.377 | 0.462 | 0.412 | 0.265 | 0.38 | 0.38 | 0.13 |
| 225 | 0.153 | 0.206 | 0.397 | 0.477 | 0.422 | 0.265 | 0.38 | 0.38 | 0.13 |
| 195 | 0.156 | 0.221 | 0.416 | 0.488 | 0.431 | 0.264 | 0.38 | 0.38 | 0.14 |
| 170 | 0.151 | 0.231 | 0.429 | 0.504 | 0.433 | 0.266 | 0.38 | 0.38 | 0.14 |
| 145 | 0.134 | 0.252 | 0.464 | 0.533 | 0.425 | 0.266 | 0.38 | 0.38 | 0.14 |
| 125 | 0.100 | 0.284 | 0.516 | 0.591 | 0.400 | 0.267 | 0.39 | 0.39 | 0.14 |
| 105 | 0.053 | 0.333 | 0.575 | 0.662 | 0.353 | 0.267 | 0.40 | 0.40 | 0.14 |
| 90 | 0.029 | 0.354 | 0.611 | 0.700 | 0.335 | 0.268 | 0.41 | 0.41 | 0.14 |
| 75 | 0.005 | 0.379 | 0.646 | 0.743 | 0.311 | 0.268 | 0.42 | 0.42 | 0.15 |
| 62 | −0.008 | 0.390 | 0.666 | 0.767 | 0.303 | 0.268 | 0.42 | 0.42 | 0.15 |
| 50 | −0.016 | 0.396 | 0.681 | 0.785 | 0.298 | 0.267 | 0.42 | 0.42 | 0.15 |
| 40 | −0.021 | 0.401 | 0.690 | 0.795 | 0.295 | 0.267 | 0.42 | 0.42 | 0.15 |

The three sizes side by side, as 4×6×6 / 6×8×8 / 8×8×12 cells, with about 1124 / 195 / 62 kept sweeps at each temperature. A larger box whose energy stays above a smaller one's may have fallen out of equilibrium, and its entropy is then too high
| T (K) | Energy (meV/atom) | Heat capacity (k per shared site) | Strongest wave of Mn/Co/Cu/Zn/Pt |
| --- | --- | --- | --- |
| 40000 | 7.08 / 7.06 / 7.05 | 0.00 / 0.00 / 0.00 | 0.03 / 0.01 / 0.01 |
| 16000 | 6.88 / 6.85 / 6.84 | 0.00 / 0.00 / 0.00 | 0.03 / 0.01 / 0.01 |
| 9000 | 6.58 / 6.57 / 6.55 | 0.00 / 0.00 / 0.00 | 0.03 / 0.01 / 0.01 |
| 6000 | 6.29 / 6.24 / 6.23 | 0.01 / 0.01 / 0.01 | 0.03 / 0.01 / 0.01 |
| 4000 | 5.74 / 5.71 / 5.71 | 0.02 / 0.02 / 0.02 | 0.03 / 0.01 / 0.01 |
| 3000 | 5.21 / 5.18 / 5.14 | 0.04 / 0.04 / 0.04 | 0.03 / 0.01 / 0.01 |
| 2400 | 4.65 / 4.58 / 4.56 | 0.07 / 0.07 / 0.07 | 0.03 / 0.01 / 0.01 |
| 2000 | 4.04 / 3.98 / 3.89 | 0.11 / 0.12 / 0.11 | 0.03 / 0.01 / 0.01 |
| 1700 | 3.34 / 3.18 / 3.16 | 0.17 / 0.18 / 0.19 | 0.03 / 0.01 / 0.01 |
| 1450 | 2.44 / 2.14 / 1.96 | 0.27 / 0.32 / 0.37 | 0.04 / 0.02 / 0.01 |
| 1200 | 0.90 / 0.31 / −0.08 | 0.40 / 0.54 / 0.55 | 0.05 / 0.03 / 0.03 |
| 1050 | −0.32 / −1.22 / −2.01 | 0.50 / 0.58 / 0.51 | 0.06 / 0.05 / 0.07 |
| 900 | −1.61 / −2.73 / −4.02 | 0.49 / 0.51 / 0.65 | 0.08 / 0.08 / 0.13 |
| 879 | −1.81 / −3.01 / −4.36 | 0.52 / 0.59 / 0.56 | 0.08 / 0.08 / 0.15 |
| 845 | −2.11 / −3.31 / −4.92 | 0.55 / 0.59 / 0.71 | 0.09 / 0.08 / 0.17 |
| 811 | −2.41 / −3.70 / −5.34 | 0.56 / 0.75 / 0.69 | 0.09 / 0.08 / 0.18 |
| 780 | −2.72 / −4.20 / −5.68 | 0.62 / 0.69 / 0.57 | 0.10 / 0.09 / 0.19 |
| 743 | −3.12 / −4.66 / −6.06 | 0.67 / 0.71 / 0.55 | 0.10 / 0.10 / 0.20 |
| 710 | −3.56 / −5.10 / −6.38 | 0.76 / 0.72 / 0.50 | 0.12 / 0.13 / 0.21 |
| 680 | −4.05 / −5.43 / −6.62 | 0.80 / 0.53 / 0.42 | 0.12 / 0.12 / 0.22 |
| 642 | −4.57 / −5.85 / −6.94 | 0.76 / 0.60 / 0.36 | 0.15 / 0.15 / 0.23 |
| 600 | −5.03 / −6.26 / −7.24 | 0.73 / 0.37 / 0.34 | 0.17 / 0.16 / 0.23 |
| 574 | −5.45 / −6.43 / −7.38 | 0.66 / 0.39 / 0.30 | 0.20 / 0.17 / 0.24 |
| 541 | −5.81 / −6.64 / −7.59 | 0.45 / 0.37 / 0.30 | 0.22 / 0.17 / 0.24 |
| 520 | −5.93 / −6.79 / −7.71 | 0.48 / 0.32 / 0.29 | 0.22 / 0.17 / 0.25 |
| 450 | −6.37 / −7.21 / −8.02 | 0.31 / 0.27 / 0.20 | 0.21 / 0.18 / 0.25 |
| 390 | −6.64 / −7.52 / −8.33 | 0.26 / 0.28 / 0.25 | 0.22 / 0.19 / 0.26 |
| 340 | −6.88 / −7.79 / −8.65 | 0.24 / 0.36 / 0.26 | 0.22 / 0.19 / 0.26 |
| 300 | −7.06 / −8.10 / −8.96 | 0.30 / 0.38 / 0.31 | 0.23 / 0.20 / 0.26 |
| 260 | −7.33 / −8.41 / −9.21 | 0.37 / 0.33 / 0.26 | 0.24 / 0.21 / 0.26 |
| 225 | −7.55 / −8.68 / −9.41 | 0.39 / 0.33 / 0.23 | 0.24 / 0.22 / 0.26 |
| 195 | −7.76 / −8.87 / −9.57 | 0.34 / 0.30 / 0.23 | 0.25 / 0.22 / 0.26 |
| 170 | −7.93 / −9.01 / −9.67 | 0.37 / 0.23 / 0.21 | 0.26 / 0.23 / 0.27 |
| 145 | −8.10 / −9.15 / −9.81 | 0.37 / 0.31 / 0.25 | 0.26 / 0.23 / 0.27 |
| 125 | −8.21 / −9.31 / −9.97 | 0.36 / 0.32 / 0.44 | 0.27 / 0.23 / 0.27 |
| 105 | −8.35 / −9.48 / −10.13 | 0.38 / 0.26 / 0.25 | 0.27 / 0.24 / 0.27 |
| 90 | −8.48 / −9.58 / −10.22 | 0.37 / 0.19 / 0.27 | 0.27 / 0.24 / 0.27 |
| 75 | −8.57 / −9.65 / −10.30 | 0.24 / 0.12 / 0.14 | 0.27 / 0.24 / 0.27 |
| 62 | −8.61 / −9.69 / −10.35 | 0.15 / 0.08 / 0.10 | 0.27 / 0.24 / 0.27 |
| 50 | −8.63 / −9.71 / −10.38 | 0.08 / 0.04 / 0.07 | 0.28 / 0.24 / 0.27 |
| 40 | −8.65 / −9.72 / −10.40 | 0.05 / 0.03 / 0.05 | 0.28 / 0.24 / 0.27 |
